# Powder patterns and thermal motion: CaTi2V4O15, polymorph F1

DFT here is VASP in r²SCAN+rVV10.

The nominal charges in CaTi2V4O15 are Ca +2, Ti +4, V +5 and O -2.

Conventional cell of polymorph F1 at 300 K, from DFT's static cell and the learned potential's expansion by zero-point and thermal motion together
Polymorph F1's values are those of ordering F1-1 (C2/m, 44 atoms) alone. It stands for 98% of the weight at 300 K, which is its own and that of any other orderings that weren't calculated and are assigned to it. It is periodic, so disorder among the sites isn't included.
| Space group | a (Å) | b | c | α (°) | β | γ |
| --- | --- | --- | --- | --- | --- | --- |
| C2/m | 14.980 | 3.637 | 20.885 | 90.0 | 98.9 | 90.0 |

Its highest X-ray peaks from 2θ = 3.1° to 70°, simulated for a wavelength of 1.5406 Å and lines 0.12° wide, each given by the reflection that adds the most at its top, and how far the learned potential's own cell would shift that
| h k l | d (Å) | 2θ (°) | Peak's height (highest = 100) | Shift in 2θ (°) |
| --- | --- | --- | --- | --- |
| 0 0 1 | 20.632 | 4.28 | 63 | −0.01 |
| 2 0 1 | 6.645 | 13.31 | 53 | −0.01 |
| 2 0 5 | 3.387 | 26.29 | 69 | 0.02 |
| 1 1 2 | 3.304 | 26.96 | 81 | −0.12 |
| 4 0 −4 | 3.255 | 27.38 | 100 | −0.25 |
| 0 2 0 | 1.819 | 50.12 | 53 | −0.30 |

Mean square displacements in F1 at 300 K, in the learned potential (Å²)
| O | Ca | Ti | V |
| --- | --- | --- | --- |
| 0.0105 | 0.0104 | 0.0057 | 0.0055 |

Limits and warnings
Texture, absorption, anomalous scattering and diffuse scattering are left out.
Each ordering is periodic, so lines that come only from its order would be weaker, broader or absent in a disordered sample.
With the force constants interpolated between the supercell's own wave vectors, F1 has imaginary modes down to 0.37i THz, which are left out of any sum that meets them. At q = (1/5, 0, 1/5) in the conventional cell's reciprocal axes, interpolation gives 0.37i THz, and a supercell that holds that wave vector gives 0.53 THz. So that mode is an artefact of the interpolation. False softness tends to overstate the atoms' thermal motion, and makes other values that hang on the lowest modes less sure.
For Ca in F1 41% of the rms force isn't harmonic at 600 K, so that element's motion is rough from there.
No separate long-range electric term is added to the phonons, so the splitting of longitudinal from transverse optical modes is missing at Γ and rough near it.
